# Optical properties: Mg3TeI10, polymorph S5

The nominal charges in Mg3TeI10 are Mg +2, Te +4 and I -1.

Optical properties of Mg3TeI10 in polymorph S5
Structure: S5 (P1), 28 atoms
Method: independent electrons in r²SCAN+rVV10, shifted by 0.46 eV to HSE06's gap
Left out: excitons, local fields (not in the ±; a field response has them), transitions that need a phonon, spin–orbit coupling in the spectrum, bands over 25 eV up


VASP, static dielectric tensor before the shift
     E(ev)        X           Y           Z          XY          YZ          ZX
    0.000000    6.480428    6.002330    5.913128   -0.003071   -0.003464    0.165098

VASP, HSE06's levels at the band edges (eV)
 k-point     1 :       0.0000    0.0000    0.0000
  band No.  band energies     occupation
     81       1.6455      2.00000
     82       1.7965      2.00000
     83       4.4496      0.00000
     84       4.4694      0.00000
 k-point     6 :       0.3333    0.0000    0.5000
  band No.  band energies     occupation
     81       1.6398      2.00000
     82       1.7190      2.00000
     83       4.3707      0.00000
     84       4.4791      0.00000

Direct transitions in r²SCAN+rVV10, with oscillator strengths f along x, y, z
lowest: 2.158 eV at (0.25, 0, 0), (I p 99%) → (I p 48% and Te p 43%), f = 0.0043, 0.0184, 0.0043
lowest with f ≥ 0.05: 2.198 eV at (0.25, 0, 0), (I p 93%) → (I p 48% and Te p 43%), f = 0.0125, 0.5774, 0.0034

First and highest prominent peaks of the mean ε₂ below 13 eV
3.42 eV: 7.21, I p → I p 47% and I p → Te p 42%
8.02 eV: 8.84, I p → I d 39% and I p → I p 23%

Highest prominent peak of the loss function below 25 eV
19.3 eV: 3.18

Colour of daylight after 10 µm (CIELAB)
after the shift: L* 99, a* -26, b* 80
with no shift: L* 65, a* 71, b* 112

Values (± is the change between k-meshes, and at least the last digit; the spectrum's two meshes share their count along a₃)
Gap in r²SCAN+rVV10 (eV): 2.12
Gap in HSE06 (eV): 2.57 ± 0.02
Least direct gap after the shift (eV): 2.61 ± 0.02
Gap in HSE06 with r²SCAN's spin–orbit change (eV): 2.21 ± 0.02
Mean electronic permittivity after the shift: 5.66 ± 0.02
Most that the missing bands could add to it, by the sum rule: 0.00
Mean permittivity with no shift: 6.13
Mean index at 589 nm: 2.709 ± 0.014
Birefringence at 589 nm without local fields: 0.264 ± 0.011
Energy at which absorption first reaches 1 per µm (eV): 2.62 ± 0.02
Absorption 0.5 eV above the least direct gap (1/µm): 39.3 ± 1.3
Exciton's radius in the hydrogen model (Å): 2.1 (under the model's least radius, 8; binding: no value)
Ideal solar efficiency of a 500 nm film (%): 10.1 ± 0.5
Solar limit of a perfect absorber with the same gap (%): 11.2 ± 0.5



Wall time and hardware
Rough PBE steps, only to start the orbitals (for the spectrum), in VASP at 600 eV, 28 atoms of S5 (P1), 14 k-points, 120 bands: 76 s on 60 CPU cores (Intel(R) Xeon(R) Processor)
r²SCAN+rVV10, self-consistent (for the spectrum), in VASP at 600 eV, 28 atoms of S5 (P1), 14 k-points, 120 bands: 175 s on 60 CPU cores (Intel(R) Xeon(R) Processor)
r²SCAN+rVV10, dielectric function at the held density (for the spectrum), in VASP at 600 eV, 28 atoms of S5 (P1), 8 k-points, 390 bands: 201 s on 60 CPU cores (Intel(R) Xeon(R) Processor)
r²SCAN+rVV10, dielectric function at the held density (for the spectrum), in VASP at 600 eV, 28 atoms of S5 (P1), 14 k-points, 420 bands: 463 s on 60 CPU cores (Intel(R) Xeon(R) Processor)
r²SCAN+rVV10, dipoles at single k-points at the held density (for the spectrum), in VASP at 600 eV, 28 atoms of S5 (P1), 2 k-points, 120 bands: 60 s on 60 CPU cores (Intel(R) Xeon(R) Processor)
Rough PBE steps, only to start the orbitals (for HSE06's gap), in VASP at 500 eV, 28 atoms of S5 (P1), 8 k-points, 110 bands: 20 s on 60 CPU cores (Intel(R) Xeon(R) Processor)
r²SCAN, self-consistent (for HSE06's gap), in VASP at 500 eV, 28 atoms of S5 (P1), 8 k-points, 110 bands: 33 s on 60 CPU cores (Intel(R) Xeon(R) Processor)
r²SCAN, continued with the band edges' points (for HSE06's gap), in VASP at 500 eV, 28 atoms of S5 (P1), 9 k-points, 110 bands: 53 s on 60 CPU cores (Intel(R) Xeon(R) Processor)
HSE06, self-consistent from converged r²SCAN orbitals (for HSE06's gap), in VASP at 500 eV, 28 atoms of S5 (P1), 9 k-points, 100 bands: 428 s on 60 CPU cores (Intel(R) Xeon(R) Processor)
Rough PBE steps, only to start the orbitals (for the error bar of HSE06's gap), in VASP at 500 eV, 28 atoms of S5 (P1), 2 k-points, 120 bands: 11 s on 60 CPU cores (Intel(R) Xeon(R) Processor)
r²SCAN, self-consistent (for the error bar of HSE06's gap), in VASP at 500 eV, 28 atoms of S5 (P1), 2 k-points, 120 bands: 16 s on 60 CPU cores (Intel(R) Xeon(R) Processor)
r²SCAN, continued with the band edges' points (for the error bar of HSE06's gap), in VASP at 500 eV, 28 atoms of S5 (P1), 3 k-points, 110 bands: 23 s on 60 CPU cores (Intel(R) Xeon(R) Processor)
HSE06, self-consistent from converged r²SCAN orbitals (for the error bar of HSE06's gap), in VASP at 500 eV, 28 atoms of S5 (P1), 3 k-points, 100 bands: 45 s on 60 CPU cores (Intel(R) Xeon(R) Processor)
Rough PBE steps, only to start the orbitals (for the spin–orbit change), in VASP at 500 eV, 28 atoms of S5 (P1), 2 k-points, 120 bands: 18 s on 60 CPU cores (Intel(R) Xeon(R) Processor)
r²SCAN, self-consistent (for the spin–orbit change), in VASP at 500 eV, 28 atoms of S5 (P1), 2 k-points, 120 bands: 31 s on 60 CPU cores (Intel(R) Xeon(R) Processor)
r²SCAN, continued with the band edges' points (for the spin–orbit change), in VASP at 500 eV, 28 atoms of S5 (P1), 3 k-points, 110 bands: 37 s on 60 CPU cores (Intel(R) Xeon(R) Processor)
Rough PBE steps, only to start the orbitals of spinors (for the spin–orbit change), in VASP at 500 eV, 28 atoms of S5 (P1), 2 k-points, 225 bands: 57 s on 60 CPU cores (Intel(R) Xeon(R) Processor)
r²SCAN with spin–orbit coupling, self-consistent (for the spin–orbit change), in VASP at 500 eV, 28 atoms of S5 (P1), 2 k-points, 225 bands: 156 s on 60 CPU cores (Intel(R) Xeon(R) Processor)
r²SCAN with spin–orbit coupling, continued with the band edges' points (for the spin–orbit change), in VASP at 500 eV, 28 atoms of S5 (P1), 3 k-points, 220 bands: 174 s on 60 CPU cores (Intel(R) Xeon(R) Processor)

Further known sources of error: the limited number of empty bands.
